# A search for the voltage window for S1: MnAg2B12O21

Its self-consistent runs, the preliminary ones and those for corrections included. Energies and band edges depend on the cutoff and k-points, and different programs and functionals share no zero
| Program | Functional | Cutoff (eV) | Cell | Å³/atom | k-points | Energy (eV) | Pressure (GPa) | Largest force (eV/Å) |
| --- | --- | --- | --- | --- | --- | --- | --- | --- |
| VASP | r2scan+rvv10 (spin) | 500 | B6O9 | 9.215 | 12 | −134.32141 |  | 0.0608 |
| VASP | r2scan+rvv10 | 600 | B6O9 | 8.861 | 7 | −134.36670 | −0.094 | 0.0182 |
| VASP | r2scan+rvv10 | 600 | B6O9 | 8.861 | 28 | −134.36687 | −0.128 | 0.0183 |
| VASP | r2scan+rvv10 (spin) | 500 | Mn2O4 | 9.216 | 24 | −67.52365 |  | 0.0808 |
| VASP | r2scan+rvv10 (spin) | 600 | Mn2O4 | 9.145 | 24 | −67.55967 | 0.190 | 0.0027 |
| VASP | r2scan+rvv10 (spin) | 600 | Mn2O4 | 9.145 | 84 | −67.56318 | 0.190 | 0.0009 |
| VASP | r2scan+rvv10 | 500 | Mn2O4 | 9.145 | 36 | −64.30268 |  | 0.3755 |
| VASP | r2scan+rvv10 (spin) | 500 | Mn2O4 | 9.145 | 36 | −67.52875 |  | 0.0042 |
| VASP | r2scan+rvv10 (spin) | 500 | Mn2O4 | 9.145 | 36 | −67.63208 |  | 0.0850 |
| VASP | r2scan+rvv10 (spin) | 500 | Mn4O8 | 9.145 | 20 | −135.22481 |  | 0.2876 |
| VASP | r2scan+rvv10 (spin) | 500 | Mn2O4 | 9.145 | 40 | −67.52808 |  | 0.0040 |
| VASP | r2scan+rvv10 (spin) | 500 | Mn4O8 | 9.145 | 30 | −135.19733 |  | 0.1274 |
| VASP | r2scan+rvv10 (spin) | 500 | Mn2O4 | 9.145 | 39 | −67.52843 |  | 0.0042 |
| VASP | r2scan+rvv10 (spin) | 500 | Mn4O8 | 9.145 | 26 | −135.25944 |  | 0.0904 |
| VASP | r2scan+rvv10 (spin) | 500 | Mn4O8 | 9.145 | 36 | −135.24292 |  | 0.0985 |
| VASP | r2scan+rvv10 (spin) | 500 | Mn2O4 | 9.145 | 46 | −67.52791 |  | 0.0040 |
| VASP | r2scan+rvv10 (spin) | 600 | Mn4O8 | 9.107 | 8 | −135.30202 | 0.198 | 0.0148 |
| VASP | r2scan+rvv10 (spin) | 600 | Mn2O4 | 9.145 | 84 | −67.66625 | −1.633 | 0.0807 |
| VASP | r2scan+rvv10 (spin) | 500 | Ag4B12O20 | 9.296 | 8 | −357.52752 |  | 0.1297 |
| VASP | r2scan+rvv10 | 600 | Ag4B12O20 | 9.145 | 6 | −357.64772 | −0.019 | 0.0217 |
| VASP | r2scan+rvv10 | 600 | Ag4B12O20 | 9.145 | 20 | −357.65091 | −0.026 | 0.0213 |
| VASP | r2scan+rvv10 (spin) | 500 | Li4B12O20 | 8.874 | 9 | −313.28500 |  | 0.0973 |
| VASP | r2scan+rvv10 | 600 | Li4B12O20 | 8.745 | 6 | −313.33638 | −0.089 | 0.0292 |
| VASP | r2scan+rvv10 | 600 | Li4B12O20 | 8.745 | 18 | −313.33600 | −0.091 | 0.0289 |
| VASP | r2scan+rvv10 (spin) | 500 | Mn16O24 | 10.415 | 4 | −453.12808 |  | 4.1524 |
| VASP | r2scan+rvv10 (spin) | 600 | Mn16O24 | 10.373 | 4 | −480.54117 | −0.029 | 0.0261 |
| VASP | r2scan+rvv10 (spin) | 500 | Mn16O24 | 10.373 | 7 | −478.94469 |  | 0.3851 |
| VASP | r2scan+rvv10 (spin) | 500 | Mn16O24 | 10.373 | 7 | −480.37016 |  | 0.0351 |
| VASP | r2scan+rvv10 (spin) | 500 | Mn16O24 | 10.373 | 14 | −479.34915 |  | 0.3776 |
| VASP | r2scan+rvv10 (spin) | 600 | Mn16O24 | 10.334 | 10 | −479.89253 | −0.003 | 0.0185 |
| VASP | r2scan+rvv10 (spin) | 600 | Mn16O24 | 10.373 | 11 | −480.52871 | −0.056 | 0.0249 |
| VASP | r2scan+rvv10 (spin) | 600 | Mn16O24 | 10.334 | 21 | −479.89216 | −0.000 | 0.0184 |
| VASP | r2scan+rvv10 (spin) | 500 | Li6B14O24 | 9.318 | 7 | −380.03826 |  | 0.1083 |
| VASP | r2scan+rvv10 | 600 | Li6B14O24 | 9.211 | 7 | −380.11210 | 0.009 | 0.0147 |
| VASP | r2scan+rvv10 | 600 | Li6B14O24 | 9.211 | 31 | −380.11199 | −0.108 | 0.0257 |
